# Phonons of S1 in DFT: Se4Si3Cl4

Calculated with VASP (r²SCAN+rVV10) and phonopy.

## The displacements

| Run | Atom | Displacement (Å) | Energy above the undisplaced cell (meV) | Restoring force over displacement (eV/Å²) | Electronic steps |
| --- | --- | --- | --- | --- | --- |
| 1 | Si 1 | −0.0123 −0.0158 0.0000 | 1.98 | 16.280 | 11 |
| 2 | Si 1 | −0.0122 0.0158 0.0001 | 3.16 | 16.447 | 11 |
| 3 | Si 1 | −0.0005 −0.0029 −0.0198 | 3.24 | 16.139 | 11 |
| 4 | Si 3 | −0.0123 −0.0158 0.0000 | 3.12 | 16.579 | 11 |
| 5 | Si 3 | −0.0122 0.0158 0.0001 | 1.91 | 16.233 | 11 |
| 6 | Si 3 | −0.0005 −0.0029 −0.0198 | 3.22 | 15.336 | 11 |
| 7 | Si 5 | −0.0123 −0.0158 0.0000 | 5.07 | 25.825 | 11 |
| 8 | Si 5 | −0.0122 0.0158 0.0001 | 5.03 | 26.033 | 11 |
| 9 | Si 5 | −0.0005 −0.0029 −0.0198 | 5.25 | 24.542 | 11 |
| 10 | Si 7 | −0.0123 −0.0158 0.0000 | 5.11 | 24.688 | 11 |
| 11 | Si 7 | −0.0122 0.0158 0.0001 | 5.06 | 24.857 | 11 |
| 12 | Si 7 | −0.0005 −0.0029 −0.0198 | 4.96 | 26.282 | 11 |
| 13 | Si 9 | −0.0123 −0.0158 0.0000 | 4.46 | 15.687 | 11 |
| 14 | Si 9 | −0.0122 0.0158 0.0001 | 3.23 | 15.821 | 11 |
| 15 | Si 9 | −0.0005 −0.0029 −0.0198 | 3.50 | 17.080 | 11 |
| 16 | Si 11 | −0.0123 −0.0158 0.0000 | 3.28 | 15.953 | 11 |
| 17 | Si 11 | −0.0122 0.0158 0.0001 | 4.57 | 15.602 | 11 |
| 18 | Si 11 | −0.0005 −0.0029 −0.0198 | 3.08 | 16.245 | 11 |
| 19 | Cl 13 | −0.0123 −0.0158 0.0000 | 0.33 | 1.927 | 11 |
| 20 | Cl 13 | −0.0122 0.0158 0.0001 | 0.13 | 1.981 | 11 |
| 21 | Cl 13 | −0.0005 −0.0029 −0.0198 | 3.89 | 18.014 | 11 |
| 22 | Cl 15 | −0.0123 −0.0158 0.0000 | 3.34 | 15.913 | 11 |
| 23 | Cl 15 | −0.0122 0.0158 0.0001 | 0.74 | 4.336 | 11 |
| 24 | Cl 15 | −0.0005 −0.0029 −0.0198 | 1.26 | 6.017 | 11 |
| 25 | Cl 17 | −0.0123 −0.0158 0.0000 | 0.87 | 4.508 | 11 |
| 26 | Cl 17 | −0.0122 0.0158 0.0001 | 3.32 | 17.517 | 11 |
| 27 | Cl 17 | −0.0005 −0.0029 −0.0198 | 0.65 | 3.160 | 11 |
| 28 | Cl 19 | −0.0123 −0.0158 0.0000 | 1.83 | 8.058 | 11 |
| 29 | Cl 19 | −0.0122 0.0158 0.0001 | 1.75 | 8.083 | 11 |
| 30 | Cl 19 | −0.0005 −0.0029 −0.0198 | 0.65 | 3.211 | 11 |
| 31 | Cl 21 | −0.0123 −0.0158 0.0000 | 0.88 | 4.446 | 11 |
| 32 | Cl 21 | −0.0122 0.0158 0.0001 | 3.38 | 16.192 | 11 |
| 33 | Cl 21 | −0.0005 −0.0029 −0.0198 | 0.65 | 3.221 | 11 |
| 34 | Cl 23 | −0.0123 −0.0158 0.0000 | 1.37 | 7.844 | 11 |
| 35 | Cl 23 | −0.0122 0.0158 0.0001 | 1.39 | 7.863 | 11 |
| 36 | Cl 23 | −0.0005 −0.0029 −0.0198 | 0.62 | 3.182 | 11 |
| 37 | Cl 25 | −0.0123 −0.0158 0.0000 | 3.27 | 17.286 | 11 |
| 38 | Cl 25 | −0.0122 0.0158 0.0001 | 0.97 | 4.287 | 11 |
| 39 | Cl 25 | −0.0005 −0.0029 −0.0198 | 1.20 | 6.118 | 11 |
| 40 | Cl 27 | −0.0123 −0.0158 0.0000 | 0.40 | 1.925 | 11 |
| 41 | Cl 27 | −0.0122 0.0158 0.0001 | 0.70 | 1.980 | 11 |
| 42 | Cl 27 | −0.0005 −0.0029 −0.0198 | 3.61 | 19.737 | 11 |
| 43 | Se 29 | −0.0123 −0.0158 0.0000 | −1.91 | 4.710 | 11 |
| 44 | Se 29 | −0.0122 0.0158 0.0001 | 2.96 | 11.093 | 11 |
| 45 | Se 29 | −0.0005 −0.0029 −0.0198 | 3.81 | 12.891 | 11 |
| 46 | Se 31 | −0.0123 −0.0158 0.0000 | 3.22 | 11.180 | 11 |
| 47 | Se 31 | −0.0122 0.0158 0.0001 | −1.84 | 4.547 | 11 |
| 48 | Se 31 | −0.0005 −0.0029 −0.0198 | 4.76 | 14.404 | 11 |
| 49 | Se 33 | −0.0123 −0.0158 0.0000 | 3.81 | 4.713 | 11 |
| 50 | Se 33 | −0.0122 0.0158 0.0001 | 1.66 | 11.848 | 11 |
| 51 | Se 33 | −0.0005 −0.0029 −0.0198 | 1.53 | 13.799 | 11 |
| 52 | Se 35 | −0.0123 −0.0158 0.0000 | 1.41 | 11.948 | 11 |
| 53 | Se 35 | −0.0122 0.0158 0.0001 | 3.71 | 4.557 | 11 |
| 54 | Se 35 | −0.0005 −0.0029 −0.0198 | 1.16 | 15.348 | 11 |
| 55 | Se 37 | −0.0123 −0.0158 0.0000 | 1.23 | 12.810 | 11 |
| 56 | Se 37 | −0.0122 0.0158 0.0001 | 0.60 | 8.300 | 11 |
| 57 | Se 37 | −0.0005 −0.0029 −0.0198 | 1.79 | 7.060 | 11 |
| 58 | Se 39 | −0.0123 −0.0158 0.0000 | 0.84 | 8.596 | 11 |
| 59 | Se 39 | −0.0122 0.0158 0.0001 | 1.36 | 13.002 | 11 |
| 60 | Se 39 | −0.0005 −0.0029 −0.0198 | 1.31 | 4.484 | 11 |
| 61 | Se 41 | −0.0123 −0.0158 0.0000 | 2.62 | 8.663 | 11 |
| 62 | Se 41 | −0.0122 0.0158 0.0001 | 3.72 | 12.431 | 11 |
| 63 | Se 41 | −0.0005 −0.0029 −0.0198 | 0.49 | 4.566 | 11 |
| 64 | Se 43 | −0.0123 −0.0158 0.0000 | 3.80 | 12.259 | 11 |
| 65 | Se 43 | −0.0122 0.0158 0.0001 | 2.75 | 8.361 | 11 |
| 66 | Se 43 | −0.0005 −0.0029 −0.0198 | 1.01 | 7.044 | 11 |
| 67 | Si 1 | 0.0123 0.0158 −0.0000 | 4.41 | 15.698 | 11 |
| 68 | Si 1 | 0.0122 −0.0158 −0.0001 | 3.29 | 15.815 | 11 |
| 69 | Si 1 | 0.0005 0.0029 0.0198 | 3.40 | 17.074 | 11 |
| 70 | Si 3 | 0.0123 0.0158 −0.0000 | 3.39 | 15.942 | 11 |
| 71 | Si 3 | 0.0122 −0.0158 −0.0001 | 4.46 | 15.626 | 11 |
| 72 | Si 3 | 0.0005 0.0029 0.0198 | 3.10 | 16.275 | 11 |
| 73 | Si 5 | 0.0123 0.0158 −0.0000 | 5.03 | 24.693 | 11 |
| 74 | Si 5 | 0.0122 −0.0158 −0.0001 | 5.14 | 24.855 | 11 |
| 75 | Si 5 | 0.0005 0.0029 0.0198 | 4.93 | 26.347 | 11 |
| 76 | Si 7 | 0.0123 0.0158 −0.0000 | 4.98 | 25.819 | 11 |
| 77 | Si 7 | 0.0122 −0.0158 −0.0001 | 5.12 | 26.037 | 11 |
| 78 | Si 7 | 0.0005 0.0029 0.0198 | 5.20 | 24.524 | 11 |
| 79 | Si 9 | 0.0123 0.0158 −0.0000 | 1.93 | 16.257 | 11 |
| 80 | Si 9 | 0.0122 −0.0158 −0.0001 | 3.22 | 16.450 | 11 |
| 81 | Si 9 | 0.0005 0.0029 0.0198 | 3.16 | 16.198 | 11 |
| 82 | Si 11 | 0.0123 0.0158 −0.0000 | 3.23 | 16.596 | 11 |
| 83 | Si 11 | 0.0122 −0.0158 −0.0001 | 1.79 | 16.215 | 11 |
| 84 | Si 11 | 0.0005 0.0029 0.0198 | 3.25 | 15.369 | 11 |
| 85 | Cl 13 | 0.0123 0.0158 −0.0000 | 0.44 | 1.916 | 11 |
| 86 | Cl 13 | 0.0122 −0.0158 −0.0001 | 0.66 | 1.972 | 11 |
| 87 | Cl 13 | 0.0005 0.0029 0.0198 | 3.65 | 19.725 | 11 |
| 88 | Cl 15 | 0.0123 0.0158 −0.0000 | 3.29 | 17.269 | 11 |
| 89 | Cl 15 | 0.0122 −0.0158 −0.0001 | 0.99 | 4.285 | 11 |
| 90 | Cl 15 | 0.0005 0.0029 0.0198 | 1.16 | 6.106 | 11 |
| 91 | Cl 17 | 0.0123 0.0158 −0.0000 | 0.92 | 4.441 | 11 |
| 92 | Cl 17 | 0.0122 −0.0158 −0.0001 | 3.42 | 16.189 | 11 |
| 93 | Cl 17 | 0.0005 0.0029 0.0198 | 0.61 | 3.165 | 11 |
| 94 | Cl 19 | 0.0123 0.0158 −0.0000 | 1.35 | 7.836 | 11 |
| 95 | Cl 19 | 0.0122 −0.0158 −0.0001 | 1.44 | 7.884 | 11 |
| 96 | Cl 19 | 0.0005 0.0029 0.0198 | 0.64 | 3.207 | 11 |
| 97 | Cl 21 | 0.0123 0.0158 −0.0000 | 0.92 | 4.542 | 11 |
| 98 | Cl 21 | 0.0122 −0.0158 −0.0001 | 3.36 | 17.502 | 11 |
| 99 | Cl 21 | 0.0005 0.0029 0.0198 | 0.62 | 3.162 | 11 |
| 100 | Cl 23 | 0.0123 0.0158 −0.0000 | 1.81 | 8.062 | 11 |
| 101 | Cl 23 | 0.0122 −0.0158 −0.0001 | 1.79 | 8.046 | 11 |
| 102 | Cl 23 | 0.0005 0.0029 0.0198 | 0.66 | 3.213 | 11 |
| 103 | Cl 25 | 0.0123 0.0158 −0.0000 | 3.37 | 15.896 | 11 |
| 104 | Cl 25 | 0.0122 −0.0158 −0.0001 | 0.77 | 4.358 | 11 |
| 105 | Cl 25 | 0.0005 0.0029 0.0198 | 1.24 | 6.064 | 11 |
| 106 | Cl 27 | 0.0123 0.0158 −0.0000 | 0.37 | 1.932 | 11 |
| 107 | Cl 27 | 0.0122 −0.0158 −0.0001 | 0.09 | 2.000 | 11 |
| 108 | Cl 27 | 0.0005 0.0029 0.0198 | 3.95 | 18.023 | 11 |
| 109 | Se 29 | 0.0123 0.0158 −0.0000 | 3.80 | 4.712 | 11 |
| 110 | Se 29 | 0.0122 −0.0158 −0.0001 | 1.62 | 11.843 | 11 |
| 111 | Se 29 | 0.0005 0.0029 0.0198 | 1.52 | 13.803 | 11 |
| 112 | Se 31 | 0.0123 0.0158 −0.0000 | 1.40 | 11.944 | 11 |
| 113 | Se 31 | 0.0122 −0.0158 −0.0001 | 3.67 | 4.566 | 11 |
| 114 | Se 31 | 0.0005 0.0029 0.0198 | 1.19 | 15.342 | 11 |
| 115 | Se 33 | 0.0123 0.0158 −0.0000 | −1.92 | 4.712 | 11 |
| 116 | Se 33 | 0.0122 −0.0158 −0.0001 | 2.92 | 11.093 | 11 |
| 117 | Se 33 | 0.0005 0.0029 0.0198 | 3.80 | 12.867 | 11 |
| 118 | Se 35 | 0.0123 0.0158 −0.0000 | 3.21 | 11.188 | 11 |
| 119 | Se 35 | 0.0122 −0.0158 −0.0001 | −1.89 | 4.553 | 11 |
| 120 | Se 35 | 0.0005 0.0029 0.0198 | 4.79 | 14.404 | 11 |
| 121 | Se 37 | 0.0123 0.0158 −0.0000 | 3.78 | 12.253 | 11 |
| 122 | Se 37 | 0.0122 −0.0158 −0.0001 | 2.73 | 8.348 | 11 |
| 123 | Se 37 | 0.0005 0.0029 0.0198 | 1.03 | 7.039 | 11 |
| 124 | Se 39 | 0.0123 0.0158 −0.0000 | 2.61 | 8.654 | 11 |
| 125 | Se 39 | 0.0122 −0.0158 −0.0001 | 3.73 | 12.430 | 11 |
| 126 | Se 39 | 0.0005 0.0029 0.0198 | 0.50 | 4.569 | 11 |
| 127 | Se 41 | 0.0123 0.0158 −0.0000 | 0.84 | 8.609 | 11 |
| 128 | Se 41 | 0.0122 −0.0158 −0.0001 | 1.37 | 13.013 | 11 |
| 129 | Se 41 | 0.0005 0.0029 0.0198 | 1.32 | 4.470 | 11 |
| 130 | Se 43 | 0.0123 0.0158 −0.0000 | 1.21 | 12.822 | 11 |
| 131 | Se 43 | 0.0122 −0.0158 −0.0001 | 0.59 | 8.315 | 11 |
| 132 | Se 43 | 0.0005 0.0029 0.0198 | 1.82 | 7.067 | 11 |

## The run that the report quotes

```
DAV:   5    -0.463694969484E+03    0.35848E-03   -0.50385E-03   424   0.132E-01    0.151E-01
DAV:   6    -0.463694638434E+03    0.33105E-03   -0.37663E-04   472   0.542E-02    0.707E-02
DAV:   7    -0.463694419529E+03    0.21890E-03   -0.22906E-04   440   0.486E-02    0.169E-02
DAV:   8    -0.463694374655E+03    0.44874E-04   -0.24511E-04   440   0.361E-02    0.140E-02
DAV:   9    -0.463694359327E+03    0.15329E-04   -0.46070E-05   480   0.201E-02    0.965E-03
DAV:  10    -0.463694359551E+03   -0.22487E-06   -0.19414E-05   376   0.927E-03    0.747E-03
DAV:  11    -0.463694360106E+03   -0.55411E-06   -0.21062E-06   280   0.466E-03
   1 F= -.46369436E+03 E0= -.46369436E+03  d E =-.358304E-13
```

```
  FREE ENERGIE OF THE ION-ELECTRON SYSTEM (eV)
  ---------------------------------------------------
  free  energy   TOTEN  =      -463.69436011 eV

  energy  without entropy=     -463.69436011  energy(sigma->0) =     -463.69436011
 POSITION                                       TOTAL-FORCE (eV/Angst)
 -----------------------------------------------------------------------------------
     -4.43420     -5.22902     -6.88460        -0.058946     -0.032750      0.011935
     -4.43279      2.77376     -6.87377        -0.055333     -0.035019      0.007537
     -7.53055      0.94189     -6.86201        -0.058216      0.033210      0.008782
     -7.53196     -7.06089     -6.87284        -0.064626      0.035184      0.003930
     -8.95456      2.71681     -0.64075        -0.016866     -0.067517     -0.508229
     -2.75346      2.71107     -0.67821        -0.007963      0.003393      0.009412
     -7.11552      4.98675    -11.40850         0.009466      0.004713     -0.023945
     -7.11694     -3.01603    -11.41933         0.007420      0.002424     -0.024204
     -5.47234     -3.06465     -5.22566         0.055832      0.038265      0.000020
     -5.47093      4.93813     -5.21482         0.054026      0.041397      0.000486
     -2.37463     -1.22967     -5.23590         0.061905     -0.045091     -0.000998
     -8.57625     -1.22678     -5.21824         0.060037     -0.042017      0.001820
     -6.70094      6.77528     -1.14014        -0.013766      0.006319      0.016370
     -6.70235     -1.22750     -1.15097        -0.013101      0.006388      0.016502
     -9.87914      1.06715     -1.39070         0.061613      0.120353      0.081297
     -3.67752      1.06427     -1.40837         0.000087      0.007338      0.002268
     -6.19918     -4.68221    -10.73053        -0.007117      0.002267      0.003173
     -6.19777      3.32056    -10.71970        -0.006726      0.002105      0.001831
     -7.02033      2.70992     -1.24970        -0.056038      0.007413      0.053568
     -7.02174     -5.29286     -1.26054         0.014849      0.002341      0.000270
     -3.67094     -3.62528     -1.37950         0.034585     -0.053075      0.054643
     -3.66953      4.37749     -1.36866         0.004151     -0.003496      0.001631
     -2.84973     -3.01632    -10.84687        -0.017038     -0.001034      0.000891
     -9.05135     -3.01343    -10.82921        -0.016315     -0.000203      0.000983
    -12.39525     -1.36585    -10.67150        -0.002132     -0.006908      0.002649
     -6.19363     -1.36874    -10.68916        -0.001067     -0.006217      0.001512
     -9.37099      0.92762    -10.92873         0.000670     -0.007076      0.315727
     -3.16937      0.92473    -10.94639         0.012915     -0.009476     -0.011148
     -5.26478     -3.18641     -7.49188        -0.086629     -0.112349      0.076265
     -5.26336      4.81637     -7.48105        -0.086617     -0.113303      0.077201
     -8.39394     -1.07963     -7.48821        -0.072352      0.116098      0.074111
     -2.19232     -1.08252     -7.50588        -0.072613      0.117945      0.076034
     -4.64275     -5.10739     -4.61833         0.090814      0.111142     -0.079640
     -4.64134      2.89539     -4.60749         0.088982      0.111182     -0.079286
     -7.71382      0.79499     -4.59214         0.074378     -0.117080     -0.081033
     -1.51220      0.79211     -4.60980         0.076565     -0.117096     -0.080549
     -4.47374     -1.22723     -4.32663        -0.097004     -0.007595      0.023241
    -10.67536     -1.22435     -4.30896        -0.096410     -0.007650      0.022972
     -7.57969      4.92558     -4.33681        -0.086494      0.009885      0.022454
     -7.58111     -3.07720     -4.34765        -0.086260      0.010893      0.020844
     -8.52527      2.79185     -7.73325         0.086587     -0.008764     -0.026043
     -8.52668     -5.21093     -7.74408         0.086616     -0.009760     -0.023635
     -5.43275     -7.06714     -7.78165         0.099924      0.006474     -0.025364
     -5.43134      0.93563     -7.77082         0.098210      0.006750     -0.026284
 -----------------------------------------------------------------------------------
    total drift:                                0.000330     -0.001046      0.004463
```

## Frequencies at the wave vectors that the supercell holds, in THz

(0.500, 0.500, 0.000): 0.86 1.06 1.07 1.16 1.35 1.36 1.43 1.44 1.50 1.55 1.59 1.60 1.73 1.76 1.83 1.84 1.94 2.04 2.33 2.38 2.85 2.88 3.12 3.13 3.16 3.19 4.21 4.22 4.24 4.24 4.49 4.55 4.62 4.63 4.88 4.88 6.34 6.36 6.49 6.50 6.56 6.57 6.62 6.64 7.16 7.18 10.67 10.68 11.33 11.37 12.40 12.40 12.47 12.53 13.21 13.21 14.44 14.51 14.65 14.68 17.75 17.78 17.92 17.94 18.35 18.43

Further known sources of error: the mesh of k-points or wave vectors.
